# Self-consistent phonons for S1: ZrBClO3

Its self-consistent runs, the preliminary ones and those for corrections included. Energies and band edges depend on the cutoff and k-points, and different programs and functionals share no zero. A gap that is reported also takes in k-points off these meshes
| Program | Functional | Cutoff (eV) | Cell | Å³/atom | k-points | Energy (eV) | Band edges on its mesh (eV) | Pressure (GPa) | Largest force (eV/Å) |
| --- | --- | --- | --- | --- | --- | --- | --- | --- | --- |
| Our DFT code | r2scan+rvv10 | 500 | Zr4B4O12Cl4 | 14.894 | 12 | −28589.42952 | 3.8818 8.1575 | 0.048 | 0.1000 |
| Our DFT code | r2scan+rvv10 | 500 | Zr4B4O12Cl4 | 14.870 | 12 | −28589.43051 | 3.9004 8.1820 | 0.001 | 0.0041 |
| Our DFT code | r2scan+rvv10 | 500 | Zr4B4O12Cl4 | 14.870 | 30 | −28589.43048 | 3.9004 8.1887 | 0.001 | 0.0041 |
| Our DFT code | r2scan+rvv10 | 500 | Zr4B4O12Cl4 | 14.870 | 8 | −28589.43052 | 3.8093 8.2159 | 0.000 | 0.0044 |
| Our DFT code | r2scan+rvv10 | 500 | Zr8B8O24Cl8 | 15.028 | 4 | −57173.54368 | 3.9059 7.8853 | 2.445 | 6.1083 |
| Our DFT code | r2scan+rvv10 | 500 | Zr8B8O24Cl8 | 15.028 | 4 | −57175.04914 | 3.9251 7.8341 | −1.646 | 4.6445 |
| Our DFT code | r2scan+rvv10 | 500 | Zr8B8O24Cl8 | 15.028 | 4 | −57174.13495 | 3.9846 7.8156 | −0.297 | 4.5093 |
| Our DFT code | r2scan+rvv10 | 500 | Zr8B8O24Cl8 | 15.028 | 4 | −57175.00574 | 3.8943 7.7506 | −2.277 | 3.4185 |
| Our DFT code | r2scan+rvv10 | 500 | Zr8B8O24Cl8 | 15.028 | 4 | −57173.97127 | 4.1325 7.7387 | −1.545 | 4.3225 |
| Our DFT code | r2scan+rvv10 | 500 | Zr8B8O24Cl8 | 15.028 | 4 | −57174.82037 | 3.8974 7.8668 | −1.268 | 5.4069 |
| Our DFT code | r2scan+rvv10 | 500 | Zr8B8O24Cl8 | 15.028 | 4 | −57173.74618 | 4.4410 7.8135 | −1.024 | 6.1345 |
| Our DFT code | r2scan+rvv10 | 500 | Zr8B8O24Cl8 | 15.028 | 4 | −57174.80558 | 3.8522 7.9352 | −0.668 | 3.9079 |
| Our DFT code | r2scan+rvv10 | 500 | Zr8B8O24Cl8 | 15.028 | 4 | −57174.89956 | 4.2460 7.8804 | −1.864 | 4.9189 |
| Our DFT code | r2scan+rvv10 | 500 | Zr8B8O24Cl8 | 15.028 | 4 | −57175.49997 | 3.9896 8.0356 | 0.678 | 6.0220 |
| Our DFT code | r2scan+rvv10 | 500 | Zr8B8O24Cl8 | 15.028 | 4 | −57175.08228 | 3.9598 7.9064 | −0.316 | 4.7008 |
| Our DFT code | r2scan+rvv10 | 500 | Zr8B8O24Cl8 | 15.028 | 4 | −57172.99907 | 4.2697 7.8542 | 0.361 | 8.9755 |
| Our DFT code | r2scan+rvv10 | 500 | Zr8B8O24Cl8 | 15.028 | 4 | −57174.46819 | 3.9737 7.9562 | −1.976 | 4.4855 |
| Our DFT code | r2scan+rvv10 | 500 | Zr8B8O24Cl8 | 15.028 | 4 | −57174.10825 | 3.9158 7.9442 | −1.078 | 6.1678 |
